# More states and competing phases in DFT: Ta3Al5Te12N2

DFT here is VASP in r²SCAN+rVV10.

S4, as DFT relaxed it:
P1; a 7.876, b 10.700, c 15.834, α 97.3, β 93.5, γ 94.8
Ta 0.750 0.441 0.788
Ta 0.074 0.537 0.904
Ta 0.030 0.407 0.658
Ta 0.251 0.351 0.798
Ta 0.478 0.541 0.904
Ta 0.449 0.415 0.656
Al 0.769 0.789 0.733
Al 0.689 0.241 0.402
Al 0.364 0.834 0.131
Al 0.880 0.090 0.194
Al 0.400 0.903 0.332
Al 0.282 0.791 0.726
Al 0.182 0.222 0.391
Al 0.831 0.825 0.128
Al 0.412 0.101 0.194
Al 0.863 0.895 0.332
Te 0.080 0.687 0.089
Te 0.971 0.373 0.458
Te 0.144 0.118 0.846
Te 0.033 0.931 0.697
Te 0.791 0.697 0.878
Te 0.722 0.251 0.642
Te 0.661 0.011 0.439
Te 0.798 0.017 0.026
Te 0.757 0.572 0.632
Te 0.268 0.376 0.980
Te 0.421 0.666 0.343
Te 0.675 0.268 0.237
Te 0.565 0.660 0.093
Te 0.449 0.371 0.457
Te 0.677 0.209 0.839
Te 0.541 0.935 0.697
Te 0.292 0.743 0.882
Te 0.226 0.208 0.634
Te 0.152 0.984 0.427
Te 0.445 0.030 0.028
Te 0.248 0.600 0.606
Te 0.766 0.414 0.969
Te 0.774 0.661 0.355
Te 0.163 0.247 0.224
N 0.035 0.456 0.784
N 0.388 0.947 0.227
N 0.474 0.473 0.781
N 0.861 0.935 0.225
Ta has 5 or 7 Te/N at 1.98–3.00 Å; Al has 4 Te/N at 1.78–2.87 Å; Te–Te contacts of 2.78–2.93 Å.

The relaxation of S4 on the coarser k-mesh, printed by the script:
step    energy/eV  volume/Å³  force/(eV/Å)  pressure/GPa  cycles
   1  -1035.75134   1286.689        0.4679         1.002      11
   2  -1035.78845   1312.541        0.4734         0.636      19
   3  -1035.87581   1319.654        0.1367        -0.077      15
   4   -1035.8838   1315.914        0.1049         -0.03      13
   5  -1035.89008   1316.256        0.0504         0.028      13
   6  -1035.89098   1318.043        0.0264        -0.005      15
   7  -1036.09169   1318.043        0.1919        -0.041      13
   8  -1036.05891    1291.82        0.2064         0.342      13
   9  -1036.10423   1316.812         0.084        -0.003      17
  10  -1036.10732   1315.555        0.0315         0.027      13

VASP's OSZICAR for S4, on the final 3×2×2 k-mesh:
       N       E                     dE             d eps       ncg     rms          rms(c)
DAV:   1    -0.103621459521E+04   -0.10362E+04   -0.11218E+01  3260   0.108E+01    0.798E+01
DAV:   2    -0.103611939429E+04    0.95201E-01   -0.86376E-01  4184   0.368E+00    0.510E+01
DAV:   3    -0.103638847858E+04   -0.26908E+00   -0.64407E-01  3912   0.346E+00    0.395E+00
DAV:   4    -0.103610178022E+04    0.28670E+00   -0.24904E-01  3848   0.247E+00    0.134E+00
DAV:   5    -0.103610845478E+04   -0.66746E-02   -0.93515E-02  3536   0.923E-01    0.129E+00
DAV:   6    -0.103610808601E+04    0.36877E-03   -0.29051E-02  4496   0.430E-01    0.125E+00
DAV:   7    -0.103610764442E+04    0.44159E-03   -0.29904E-03  4216   0.138E-01    0.694E-01
DAV:   8    -0.103610733607E+04    0.30835E-03   -0.17627E-03  4008   0.167E-01    0.265E-01
DAV:   9    -0.103610731835E+04    0.17722E-04   -0.13526E-03  3792   0.972E-02    0.652E-02
DAV:  10    -0.103610734095E+04   -0.22596E-04   -0.17044E-04  4264   0.387E-02    0.805E-02
DAV:  11    -0.103610733644E+04    0.45074E-05   -0.21890E-05  2472   0.139E-02
   1 F= -.10361073E+04 E0= -.10361073E+04  d E =-.597352E-04

S12, as DFT relaxed it:
P1; a 7.790, b 10.932, c 15.824, α 93.8, β 94.9, γ 107.6
Ta 0.393 0.421 0.784
Ta 0.150 0.512 0.896
Ta 0.056 0.402 0.650
Ta 0.832 0.329 0.788
Ta 0.754 0.521 0.896
Ta 0.641 0.412 0.648
Al 0.532 0.790 0.735
Al 0.237 0.240 0.391
Al 0.426 0.829 0.150
Al 0.908 0.100 0.156
Al 0.318 0.910 0.321
Al 0.049 0.787 0.728
Al 0.738 0.270 0.371
Al 0.052 0.894 0.154
Al 0.391 0.093 0.157
Al 0.838 0.931 0.315
Te 0.208 0.596 0.086
Te 0.054 0.380 0.454
Te 0.857 0.091 0.830
Te 0.351 0.944 0.695
Te 0.516 0.683 0.880
Te 0.274 0.243 0.634
Te 0.128 0.991 0.431
Te 0.582 0.977 0.041
Te 0.411 0.575 0.633
Te 0.881 0.336 0.967
Te 0.290 0.672 0.348
Te 0.241 0.272 0.232
Te 0.881 0.647 0.096
Te 0.557 0.397 0.451
Te 0.397 0.182 0.837
Te 0.835 0.919 0.681
Te 0.051 0.736 0.885
Te 0.743 0.200 0.621
Te 0.637 0.029 0.407
Te 0.114 0.055 0.033
Te 0.933 0.607 0.601
Te 0.421 0.392 0.965
Te 0.591 0.703 0.259
Te 0.724 0.266 0.203
N 0.110 0.436 0.776
N 0.298 0.929 0.205
N 0.686 0.467 0.773
N 0.912 0.962 0.214
Ta has 5 to 7 Te/N at 1.98–3.04 Å; Al has 4 or 5 Te/N at 1.77–2.91 Å; Te–Te contacts of 2.78–2.90 Å.

The relaxation of S12 on the coarser k-mesh, printed by the script:
step    energy/eV  volume/Å³  force/(eV/Å)  pressure/GPa  cycles
   1  -1035.61096   1241.984        0.5399         1.062      11
   2  -1035.65217   1266.938        0.5156         0.642      30
   3  -1035.79189    1271.74        0.2435        -0.012      14
   4  -1035.81234   1272.315        0.0753        -0.025      13
   5  -1035.81849   1273.862        0.0469             0      13
   6  -1035.82059   1275.465        0.0457         0.002      13
   7  -1035.82163   1275.349        0.0266         0.003      14
   8   -1035.9716   1275.349        0.1873        -0.014      12
   9  -1035.93882   1249.972         0.189         0.375      14
  10  -1035.98451   1275.086        0.0446        -0.009      20
  11   -1035.9854   1273.656        0.0264         0.024      13

VASP's OSZICAR for S12, on the final 3×3×2 k-mesh:
       N       E                     dE             d eps       ncg     rms          rms(c)
DAV:   1    -0.103606410421E+04   -0.10361E+04   -0.11490E+01  3968   0.105E+01    0.814E+01
DAV:   2    -0.103598334374E+04    0.80760E-01   -0.79984E-01  5984   0.369E+00    0.523E+01
DAV:   3    -0.103601385385E+04   -0.30510E-01   -0.46338E-01  4840   0.185E+00    0.192E+00
DAV:   4    -0.103598637292E+04    0.27481E-01   -0.91885E-02  4888   0.113E+00    0.103E+00
DAV:   5    -0.103598517816E+04    0.11948E-02   -0.26826E-02  4560   0.483E-01    0.920E-01
DAV:   6    -0.103598516961E+04    0.85529E-05   -0.63177E-03  4976   0.233E-01    0.504E-01
DAV:   7    -0.103598541094E+04   -0.24134E-03   -0.24442E-03  5568   0.157E-01    0.240E-01
DAV:   8    -0.103598535945E+04    0.51487E-04   -0.50069E-04  4880   0.993E-02    0.726E-02
DAV:   9    -0.103598538008E+04   -0.20626E-04   -0.44228E-04  5312   0.570E-02    0.656E-02
DAV:  10    -0.103598537739E+04    0.26889E-05   -0.44282E-05  3416   0.252E-02
   1 F= -.10359854E+04 E0= -.10359854E+04  d E =-.681509E-11

S14, as DFT relaxed it:
P1; a 7.876, b 10.713, c 15.816, α 97.2, β 93.7, γ 94.5
Ta 0.758 0.435 0.775
Ta 0.082 0.530 0.891
Ta 0.038 0.399 0.645
Ta 0.260 0.344 0.785
Ta 0.486 0.534 0.891
Ta 0.456 0.408 0.643
Al 0.774 0.781 0.719
Al 0.696 0.233 0.388
Al 0.371 0.828 0.118
Al 0.887 0.083 0.180
Al 0.409 0.896 0.319
Al 0.287 0.784 0.712
Al 0.190 0.214 0.378
Al 0.838 0.819 0.114
Al 0.419 0.093 0.181
Al 0.872 0.888 0.319
Te 0.088 0.680 0.076
Te 0.978 0.364 0.446
Te 0.149 0.111 0.833
Te 0.038 0.925 0.684
Te 0.798 0.691 0.865
Te 0.730 0.243 0.630
Te 0.669 0.004 0.426
Te 0.805 0.010 0.012
Te 0.764 0.564 0.618
Te 0.277 0.369 0.968
Te 0.432 0.659 0.331
Te 0.681 0.261 0.224
Te 0.573 0.653 0.080
Te 0.456 0.363 0.444
Te 0.685 0.204 0.825
Te 0.545 0.926 0.682
Te 0.298 0.736 0.868
Te 0.235 0.200 0.621
Te 0.162 0.976 0.414
Te 0.452 0.023 0.014
Te 0.253 0.593 0.592
Te 0.775 0.408 0.957
Te 0.786 0.655 0.341
Te 0.169 0.239 0.210
N 0.042 0.448 0.771
N 0.396 0.939 0.213
N 0.481 0.466 0.768
N 0.869 0.928 0.212
Ta has 5 or 7 Te/N at 1.98–3.00 Å; Al has 4 Te/N at 1.78–2.87 Å; Te–Te contacts of 2.78–2.93 Å.

The relaxation of S14 on the coarser k-mesh, printed by the script:
step    energy/eV  volume/Å³  force/(eV/Å)  pressure/GPa  cycles
   1  -1035.32788   1286.977        0.4627         1.056      25
   2  -1035.37534   1309.115        0.4502         0.711      16
   3   -1035.4854   1318.691        0.0788         0.009      21
   4  -1035.49191   1317.121        0.0367        -0.012      26
   5  -1035.75839   1317.121        0.2096        -0.044      24
   6  -1035.73352   1292.588        0.2044         0.336      13
   7  -1035.74079   1317.121        0.1697        -0.041      14
   8  -1035.71409   1292.636        0.1731         0.335      13
   9  -1035.75369    1316.88        0.0852         0.017      16
  10   -1035.7565    1316.33        0.0559        -0.003      14
  11  -1035.76056   1315.782        0.0648         0.011      12
  12  -1035.77672   1314.745        0.2206         0.051      12
  13  -1035.79301   1313.345        0.3299         0.108      12
  14  -1035.81086   1310.162        0.4331         0.156      13
  15  -1035.87107   1305.967         0.369         0.131      13
  16  -1035.96105   1303.643         0.334         0.065      15
  17  -1035.99033    1309.07        0.5466        -0.074      14
  18   -1036.0349   1307.256        0.2312          0.04      13
  19  -1036.05023   1308.564        0.1672         0.029      12
  20  -1036.05506   1309.708        0.1646        -0.018      15
  21  -1036.06711   1308.467        0.1174         0.012      13
  22  -1036.07077   1307.863        0.1351          0.04      12
  23  -1036.07792   1308.527        0.0943         0.022      12
  24  -1036.08242   1309.452        0.0706         0.005      12
  25  -1036.08873   1311.017        0.0729        -0.003      12
  26  -1036.09667   1313.973        0.0834        -0.008      12
  27  -1036.10057    1316.49        0.0794         -0.02      15
  28  -1036.10314   1316.075        0.0305        -0.014      16

VASP's OSZICAR for S14, on the final 4×3×2 k-mesh:
       N       E                     dE             d eps       ncg     rms          rms(c)
DAV:   1    -0.103622840492E+04   -0.10362E+04   -0.11334E+01  6120   0.102E+01    0.831E+01
DAV:   2    -0.103614663251E+04    0.81772E-01   -0.11350E+00  7515   0.311E+00    0.532E+01
DAV:   3    -0.103629146849E+04   -0.14484E+00   -0.71474E-01  7410   0.242E+00    0.324E+00
DAV:   4    -0.103614477619E+04    0.14669E+00   -0.61790E-01  7305   0.213E+00    0.196E+00
DAV:   5    -0.103613753949E+04    0.72367E-02   -0.66966E-02  6465   0.845E-01    0.102E+00
DAV:   6    -0.103613672921E+04    0.81028E-03   -0.16217E-02  7095   0.344E-01    0.844E-01
DAV:   7    -0.103613659284E+04    0.13636E-03   -0.44521E-03  7170   0.152E-01    0.533E-01
DAV:   8    -0.103613671611E+04   -0.12327E-03   -0.77284E-04  7560   0.852E-02    0.158E-01
DAV:   9    -0.103613674500E+04   -0.28884E-04   -0.24657E-04  8100   0.522E-02    0.528E-02
DAV:  10    -0.103613674661E+04   -0.16119E-05   -0.57837E-05  6360   0.220E-02
   1 F= -.10361367E+04 E0= -.10361285E+04  d E =-.165092E-01

S15, as DFT relaxed it:
P1; a 7.797, b 10.995, c 15.882, α 93.1, β 93.0, γ 107.9
Ta 0.407 0.422 0.784
Ta 0.159 0.513 0.896
Ta 0.081 0.412 0.653
Ta 0.842 0.330 0.791
Ta 0.756 0.516 0.897
Ta 0.670 0.423 0.650
Al 0.559 0.798 0.737
Al 0.295 0.254 0.408
Al 0.362 0.868 0.124
Al 0.909 0.089 0.253
Al 0.460 0.929 0.336
Al 0.074 0.794 0.727
Al 0.786 0.289 0.380
Al 0.905 0.889 0.109
Al 0.375 0.110 0.192
Al 0.107 0.891 0.279
Te 0.197 0.619 0.089
Te 0.104 0.397 0.459
Te 0.893 0.098 0.835
Te 0.382 0.954 0.697
Te 0.523 0.678 0.877
Te 0.300 0.254 0.635
Te 0.239 0.011 0.436
Te 0.643 0.946 0.036
Te 0.441 0.586 0.636
Te 0.891 0.336 0.970
Te 0.037 0.655 0.318
Te 0.226 0.278 0.246
Te 0.844 0.632 0.080
Te 0.608 0.420 0.452
Te 0.441 0.185 0.835
Te 0.869 0.932 0.686
Te 0.053 0.731 0.880
Te 0.770 0.211 0.624
Te 0.778 0.052 0.406
Te 0.209 0.019 0.039
Te 0.968 0.619 0.602
Te 0.416 0.387 0.963
Te 0.400 0.693 0.363
Te 0.726 0.251 0.209
N 0.125 0.441 0.778
N 0.345 0.946 0.232
N 0.703 0.470 0.772
N 0.939 0.939 0.220
Ta has 5 to 7 Te/N at 1.97–3.18 Å; Al has 4 Te/N at 1.79–2.76 Å; Te–Te contacts of 2.78–3.16 Å.

The relaxation of S15 on the coarser k-mesh, printed by the script:
step    energy/eV  volume/Å³  force/(eV/Å)  pressure/GPa  cycles
   1  -1035.46618   1253.509          0.49         1.067      14
   2  -1035.49646   1276.855        0.4828         0.703      19
   3  -1035.59399   1285.579        0.3323          0.27      15
   4  -1035.62909   1284.199        0.2333        -0.121      12
   5  -1035.64936   1287.783        0.0649         -0.06      13
   6  -1035.65427   1289.748        0.0866        -0.008      14
   7  -1035.65745    1290.19        0.0536         0.006      17
   8  -1035.65943   1288.996        0.0373         0.022      14
   9  -1035.80997   1288.996        0.1752         0.002      11
  10  -1035.78307   1314.728          0.18        -0.339      16
  11  -1035.82419   1289.544        0.0585         0.019      13
  12  -1035.82656   1290.223        0.0429        -0.005      14
  13  -1035.82709   1290.135        0.0205        -0.016      16

VASP's OSZICAR for S15, on the final 3×3×2 k-mesh:
       N       E                     dE             d eps       ncg     rms          rms(c)
DAV:   1    -0.103596797827E+04   -0.10360E+04   -0.11389E+01  4008   0.106E+01    0.797E+01
DAV:   2    -0.103585227494E+04    0.11570E+00   -0.10111E+00  5272   0.453E+00    0.517E+01
DAV:   3    -0.103640787002E+04   -0.55560E+00   -0.10320E+00  4824   0.446E+00    0.529E+00
DAV:   4    -0.103578565286E+04    0.62222E+00   -0.38994E-01  4800   0.334E+00    0.127E+00
DAV:   5    -0.103582589357E+04   -0.40241E-01   -0.17741E-01  4432   0.117E+00    0.141E+00
DAV:   6    -0.103582718669E+04   -0.12931E-02   -0.42520E-02  5656   0.532E-01    0.124E+00
DAV:   7    -0.103582690995E+04    0.27674E-03   -0.39488E-03  5128   0.195E-01    0.603E-01
DAV:   8    -0.103582731852E+04   -0.40857E-03   -0.27451E-03  5376   0.172E-01    0.264E-01
DAV:   9    -0.103582705509E+04    0.26343E-03   -0.12083E-03  4968   0.128E-01    0.125E-01
DAV:  10    -0.103582708851E+04   -0.33424E-04   -0.60563E-04  5464   0.651E-02    0.911E-02
DAV:  11    -0.103582708618E+04    0.23348E-05   -0.43377E-05  4064   0.206E-02
   1 F= -.10358271E+04 E0= -.10358271E+04  d E =-.560478E-07

S17, as DFT relaxed it:
P1; a 7.779, b 11.354, c 15.194, α 84.6, β 87.9, γ 74.3
Ta 0.037 0.551 0.776
Ta 0.346 0.497 0.903
Ta 0.331 0.581 0.643
Ta 0.499 0.658 0.789
Ta 0.754 0.488 0.904
Ta 0.734 0.582 0.644
Al 0.164 0.215 0.742
Al 0.979 0.733 0.353
Al 0.394 0.190 0.168
Al 0.131 0.955 0.153
Al 0.625 0.085 0.330
Al 0.685 0.206 0.735
Al 0.479 0.742 0.354
Al 0.822 0.148 0.159
Al 0.656 0.955 0.143
Al 0.068 0.063 0.336
Te 0.399 0.413 0.098
Te 0.271 0.618 0.453
Te 0.489 0.888 0.836
Te 0.474 0.081 0.688
Te 0.121 0.323 0.893
Te 0.962 0.749 0.659
Te 0.879 0.941 0.433
Te 0.362 0.040 0.052
Te 0.099 0.413 0.625
Te 0.484 0.668 0.974
Te 0.605 0.315 0.359
Te 0.239 0.730 0.226
Te 0.767 0.387 0.105
Te 0.772 0.612 0.449
Te 0.988 0.636 0.946
Te 0.991 0.057 0.728
Te 0.623 0.285 0.892
Te 0.450 0.784 0.619
Te 0.386 0.976 0.402
Te 0.895 0.989 0.026
Te 0.614 0.383 0.608
Te 0.965 0.271 0.411
Te 0.181 0.351 0.271
Te 0.734 0.735 0.222
N 0.315 0.552 0.775
N 0.621 0.096 0.207
N 0.760 0.544 0.776
N 0.020 0.075 0.222
Ta has 5 or 6 Te/N at 1.98–3.03 Å; Al has 4 or 5 Te/N at 1.78–2.80 Å; Te–Te contacts of 2.80–3.11 Å.

The relaxation of S17 on the coarser k-mesh, printed by the script:
step    energy/eV  volume/Å³  force/(eV/Å)  pressure/GPa  cycles
   1  -1035.57431   1251.416        0.5382         1.072      13
   2  -1035.63826    1276.58        0.5208         0.589      19
   3  -1035.72505   1284.294        0.2403         0.036      14
   4  -1035.73895   1287.029        0.0729         -0.07      15
   5  -1035.73764   1285.067        0.1683         0.022      12
   6  -1035.73887   1286.698        0.1275         0.033      12
   7  -1035.74267   1286.539        0.0446         0.012      14
   8  -1035.74307   1286.668        0.0124        -0.009      17
   9  -1036.01952   1286.668        0.1329        -0.041      12
  10   -1035.9812   1261.072        0.1013         0.409      13
  11  -1036.03264   1285.953        0.0834         0.015      14
  12  -1036.03653   1285.954        0.0229         0.023      13

VASP's OSZICAR for S17, on the final 3×2×2 k-mesh:
       N       E                     dE             d eps       ncg     rms          rms(c)
DAV:   1    -0.103618236905E+04   -0.10362E+04   -0.11270E+01  3152   0.106E+01    0.833E+01
DAV:   2    -0.103603165301E+04    0.15072E+00   -0.88853E-01  4296   0.359E+00    0.520E+01
DAV:   3    -0.103610087220E+04   -0.69219E-01   -0.43753E-01  3832   0.209E+00    0.437E+00
DAV:   4    -0.103603539219E+04    0.65480E-01   -0.14292E-01  3840   0.141E+00    0.997E-01
DAV:   5    -0.103603629941E+04   -0.90722E-03   -0.39306E-02  3608   0.589E-01    0.120E+00
DAV:   6    -0.103603635577E+04   -0.56354E-04   -0.88969E-03  4520   0.257E-01    0.943E-01
DAV:   7    -0.103603640722E+04   -0.51449E-04   -0.17189E-03  4216   0.107E-01    0.388E-01
DAV:   8    -0.103603653509E+04   -0.12788E-03   -0.45501E-04  4072   0.639E-02    0.131E-01
DAV:   9    -0.103603651831E+04    0.16785E-04   -0.11758E-04  3568   0.291E-02    0.560E-02
DAV:  10    -0.103603652031E+04   -0.20042E-05   -0.14463E-05  2496   0.130E-02
   1 F= -.10360365E+04 E0= -.10360365E+04  d E =-.104087E-06

S18, as DFT relaxed it:
P1; a 7.754, b 10.237, c 16.767, α 81.4, β 83.3, γ 90.0
Ta 0.286 0.650 0.779
Ta 0.990 0.475 0.883
Ta 0.085 0.597 0.647
Ta 0.785 0.656 0.782
Ta 0.529 0.472 0.883
Ta 0.555 0.597 0.648
Al 0.801 0.221 0.724
Al 0.385 0.786 0.387
Al 0.188 0.171 0.113
Al 0.173 0.900 0.189
Al 0.139 0.116 0.309
Al 0.298 0.217 0.729
Al 0.884 0.767 0.394
Al 0.719 0.170 0.116
Al 0.698 0.899 0.191
Al 0.670 0.115 0.311
Te 0.468 0.313 0.065
Te 0.127 0.633 0.457
Te 0.027 0.847 0.818
Te 0.559 0.067 0.687
Te 0.764 0.260 0.872
Te 0.327 0.798 0.620
Te 0.878 0.013 0.418
Te 0.795 0.959 0.031
Te 0.331 0.403 0.604
Te 0.738 0.619 0.959
Te 0.081 0.367 0.310
Te 0.425 0.740 0.231
Te 0.962 0.347 0.070
Te 0.609 0.633 0.456
Te 0.525 0.848 0.820
Te 0.060 0.067 0.685
Te 0.261 0.279 0.872
Te 0.826 0.784 0.623
Te 0.379 0.040 0.407
Te 0.156 0.959 0.029
Te 0.830 0.416 0.606
Te 0.244 0.606 0.951
Te 0.727 0.367 0.309
Te 0.924 0.725 0.241
N 0.037 0.544 0.766
N 0.169 0.066 0.211
N 0.542 0.544 0.766
N 0.688 0.064 0.213
Ta has 5 or 6 Te/N at 1.97–2.96 Å; Al has 4 Te/N at 1.78–2.80 Å; Te–Te contacts of 2.75–2.91 Å.

The relaxation of S18 on the coarser k-mesh, printed by the script:
step    energy/eV  volume/Å³  force/(eV/Å)  pressure/GPa  cycles
   1  -1035.57533   1274.986        0.3684         1.009      34
   2  -1035.61622   1297.586        0.3687         0.648      16
   3  -1035.68811   1307.708        0.1578        -0.064      14
   4  -1035.68141   1307.388        0.2671        -0.107      13
   5  -1035.68125   1303.988        0.2766         0.033      14
   6  -1035.70483   1305.591        0.0963         0.033      15
   7  -1035.70494   1305.591        0.0968         0.038      32
   8  -1035.68446   1328.275        0.0615         -0.27      14
   9  -1035.58747   1294.588        0.7015         0.174       5
  10  -1035.70805    1306.61        0.0296        -0.018      14

VASP's OSZICAR for S18, on the final 5×4×2 k-mesh:
       N       E                     dE             d eps       ncg     rms          rms(c)
DAV:   1     0.149840863436E+04    0.14984E+04   -0.12440E+05 17400   0.141E+03
DAV:   2    -0.779447785980E+03   -0.22779E+04   -0.21759E+04 23580   0.356E+02
DAV:   3    -0.109784119025E+04   -0.31839E+03   -0.31417E+03 22104   0.165E+02
DAV:   4    -0.111326873301E+04   -0.15428E+02   -0.15297E+02 25452   0.456E+01
DAV:   5    -0.111376987752E+04   -0.50114E+00   -0.49857E+00 26136   0.759E+00
DAV:   6    -0.111379152411E+04   -0.21647E-01   -0.21580E-01 25644   0.166E+00    0.723E+01
DAV:   7    -0.103744632507E+04    0.76345E+02   -0.26460E+01 24120   0.158E+01    0.606E+01
DAV:   8    -0.103529627059E+04    0.21501E+01   -0.52840E+01 25752   0.194E+01    0.445E+01
DAV:   9    -0.103621737455E+04   -0.92110E+00   -0.10915E+01 20016   0.692E+00    0.161E+01
DAV:  10    -0.103570180526E+04    0.51557E+00   -0.40834E+00 27444   0.809E+00    0.968E+00
DAV:  11    -0.103574249042E+04   -0.40685E-01   -0.15066E+00 20112   0.240E+00    0.694E+00
DAV:  12    -0.103570198086E+04    0.40510E-01   -0.26864E-01 23916   0.164E+00    0.383E+00
DAV:  13    -0.103574674290E+04   -0.44762E-01   -0.20106E-01 21180   0.932E-01    0.297E+00
DAV:  14    -0.103574945957E+04   -0.27167E-02   -0.21104E-02 23448   0.408E-01    0.357E+00
DAV:  15    -0.103575075668E+04   -0.12971E-02   -0.14767E-03 23364   0.117E-01    0.359E+00
DAV:  16    -0.103574225781E+04    0.84989E-02   -0.46984E-02 24372   0.602E-01    0.208E+00
DAV:  17    -0.103574342727E+04   -0.11695E-02   -0.13423E-02 20640   0.235E-01    0.182E+00
DAV:  18    -0.103574410367E+04   -0.67640E-03   -0.28595E-03 24372   0.133E-01    0.145E+00
DAV:  19    -0.103574564985E+04   -0.15462E-02   -0.30523E-03 19596   0.111E-01    0.110E+00
DAV:  20    -0.103574681688E+04   -0.11670E-02   -0.21028E-03 20892   0.932E-02    0.962E-01
DAV:  21    -0.103574712491E+04   -0.30803E-03   -0.19652E-03 19968   0.881E-02    0.776E-01
DAV:  22    -0.103574709148E+04    0.33427E-04   -0.14329E-03 21840   0.758E-02    0.503E-01
DAV:  23    -0.103574715360E+04   -0.62121E-04   -0.26224E-04 18564   0.367E-02    0.376E-01
DAV:  24    -0.103574717841E+04   -0.24804E-04   -0.27925E-05 15024   0.162E-02    0.346E-01
DAV:  25    -0.103574721570E+04   -0.37293E-04   -0.20556E-04 19848   0.305E-02    0.157E-01
DAV:  26    -0.103574723552E+04   -0.19817E-04   -0.15910E-04 22740   0.261E-02    0.567E-02
DAV:  27    -0.103574723667E+04   -0.11550E-05   -0.12813E-05 10620   0.103E-02
   1 F= -.10357472E+04 E0= -.10357192E+04  d E =-.560647E-01  mag=    -0.3221

S19, as DFT relaxed it:
P1; a 7.881, b 10.739, c 15.943, α 97.7, β 92.9, γ 94.9
Ta 0.745 0.447 0.793
Ta 0.066 0.542 0.908
Ta 0.027 0.411 0.663
Ta 0.245 0.357 0.801
Ta 0.471 0.546 0.907
Ta 0.446 0.419 0.661
Al 0.767 0.793 0.740
Al 0.692 0.243 0.406
Al 0.358 0.842 0.134
Al 0.875 0.084 0.189
Al 0.408 0.906 0.335
Al 0.280 0.795 0.732
Al 0.185 0.228 0.394
Al 0.825 0.785 0.171
Al 0.412 0.104 0.200
Al 0.876 0.916 0.342
Te 0.077 0.689 0.094
Te 0.972 0.376 0.465
Te 0.142 0.125 0.850
Te 0.032 0.934 0.703
Te 0.785 0.703 0.885
Te 0.718 0.256 0.647
Te 0.661 0.015 0.447
Te 0.789 0.032 0.026
Te 0.755 0.577 0.638
Te 0.258 0.381 0.982
Te 0.445 0.670 0.349
Te 0.678 0.266 0.244
Te 0.548 0.662 0.094
Te 0.452 0.374 0.463
Te 0.677 0.216 0.842
Te 0.540 0.936 0.703
Te 0.285 0.748 0.888
Te 0.222 0.212 0.639
Te 0.164 0.991 0.433
Te 0.438 0.037 0.035
Te 0.247 0.604 0.612
Te 0.756 0.421 0.972
Te 0.792 0.669 0.323
Te 0.159 0.245 0.228
N 0.030 0.462 0.788
N 0.390 0.949 0.231
N 0.468 0.478 0.785
N 0.863 0.940 0.233
Ta has 5 to 7 Te/N at 1.98–3.08 Å; Al has 4 Te/N at 1.78–2.88 Å; Te–Te contacts of 2.78–2.94 Å.

The relaxation of S19 on the coarser k-mesh, printed by the script:
step    energy/eV  volume/Å³  force/(eV/Å)  pressure/GPa  cycles
   1  -1035.58921   1300.368         0.452         0.991      11
   2  -1035.62702   1326.482        0.4492         0.653      21
   3  -1035.71668   1332.424        0.1067        -0.033      15
   4  -1035.70573   1332.489         0.134        -0.085      12
   5   -1035.7253    1330.18        0.0829         0.019      12
   6  -1035.72717   1331.528        0.0362         0.001      12
   7   -1035.9429   1331.528        0.1889        -0.035      14
   8  -1035.91334    1305.02        0.1934           0.3      13
   9  -1035.95238   1327.476        0.0995         0.054      14
  10  -1035.95488   1329.504        0.0694         0.003      12
  11  -1035.95736   1329.044        0.0427          0.01      12
  12  -1035.95808   1329.568        0.0256        -0.001      13

VASP's OSZICAR for S19, on the final 3×2×2 k-mesh:
       N       E                     dE             d eps       ncg     rms          rms(c)
DAV:   1    -0.103604981359E+04   -0.10360E+04   -0.11286E+01  3224   0.105E+01    0.802E+01
DAV:   2    -0.103595759359E+04    0.92220E-01   -0.73016E-01  4528   0.336E+00    0.513E+01
DAV:   3    -0.103601181987E+04   -0.54226E-01   -0.47557E-01  3820   0.204E+00    0.236E+00
DAV:   4    -0.103595943284E+04    0.52387E-01   -0.10465E-01  3888   0.149E+00    0.110E+00
DAV:   5    -0.103595750360E+04    0.19292E-02   -0.37347E-02  3748   0.656E-01    0.886E-01
DAV:   6    -0.103595773348E+04   -0.22988E-03   -0.94601E-03  4048   0.247E-01    0.716E-01
DAV:   7    -0.103595806381E+04   -0.33032E-03   -0.33093E-03  4984   0.209E-01    0.354E-01
DAV:   8    -0.103595809524E+04   -0.31434E-04   -0.85726E-04  3864   0.106E-01    0.166E-01
DAV:   9    -0.103595805414E+04    0.41104E-04   -0.55244E-04  4760   0.879E-02    0.674E-02
DAV:  10    -0.103595806324E+04   -0.90984E-05   -0.16059E-04  3160   0.259E-02    0.465E-02
DAV:  11    -0.103595805927E+04    0.39636E-05   -0.12263E-05  2192   0.212E-02
   1 F= -.10359581E+04 E0= -.10359581E+04  d E =-.778343E-08

S20, as DFT relaxed it:
P1; a 7.861, b 11.156, c 16.566, α 97.2, β 99.0, γ 107.0
Ta 0.043 0.534 0.221
Ta 0.263 0.449 0.102
Ta 0.405 0.585 0.346
Ta 0.576 0.639 0.209
Ta 0.673 0.454 0.103
Ta 0.808 0.583 0.345
Al 0.925 0.201 0.267
Al 0.273 0.774 0.601
Al 0.256 0.157 0.881
Al 0.651 0.903 0.800
Al 0.203 0.105 0.686
Al 0.401 0.194 0.269
Al 0.773 0.784 0.597
Al 0.788 0.163 0.882
Al 0.123 0.891 0.803
Al 0.693 0.113 0.681
Te 0.109 0.333 0.921
Te 0.444 0.636 0.533
Te 0.094 0.038 0.270
Te 0.084 0.375 0.602
Te 0.901 0.283 0.124
Te 0.175 0.751 0.338
Te 0.368 0.010 0.577
Te 0.790 0.962 0.966
Te 0.048 0.420 0.370
Te 0.506 0.611 0.031
Te 0.356 0.353 0.721
Te 0.314 0.741 0.762
Te 0.595 0.306 0.926
Te 0.940 0.640 0.532
Te 0.556 0.863 0.161
Te 0.625 0.068 0.305
Te 0.394 0.248 0.121
Te 0.706 0.793 0.369
Te 0.879 0.024 0.580
Te 0.143 0.954 0.967
Te 0.540 0.391 0.390
Te 0.021 0.606 0.069
Te 0.780 0.356 0.672
Te 0.795 0.730 0.749
N 0.318 0.530 0.223
N 0.193 0.049 0.783
N 0.765 0.534 0.222
N 0.705 0.063 0.780
Ta has 5 or 6 Te/N at 1.99–3.05 Å; Al has 4 Te/N at 1.78–2.83 Å; Te–Te contacts of 2.76–2.96 Å.

The relaxation of S20 on the coarser k-mesh, printed by the script:
step    energy/eV  volume/Å³  force/(eV/Å)  pressure/GPa  cycles
   1  -1035.40037   1318.933        0.6112         1.027      15
   2  -1035.43507   1341.913         0.598          0.72      19
   3  -1035.58159   1348.833        0.1286         0.253      16
   4  -1035.59684   1354.734        0.0496        -0.054      15
   5  -1035.59922   1354.615        0.0235        -0.033      16
   6  -1035.91245   1354.615        0.1746         -0.09      14
   7  -1035.89638    1329.17        0.1644         0.226      14
   8  -1035.92558   1350.707        0.1246        -0.018      20
   9  -1035.93018   1349.041        0.0335         0.027      14

VASP's OSZICAR for S20, on the final 3×2×2 k-mesh:
       N       E                     dE             d eps       ncg     rms          rms(c)
DAV:   1    -0.103630405636E+04   -0.10363E+04   -0.11256E+01  3400   0.107E+01    0.831E+01
DAV:   2    -0.103597362527E+04    0.33043E+00   -0.20558E+00  4040   0.593E+00    0.517E+01
DAV:   3    -0.103618399598E+04   -0.21037E+00   -0.81178E-01  3904   0.471E+00    0.732E+00
DAV:   4    -0.103592652967E+04    0.25747E+00   -0.43574E-01  3792   0.302E+00    0.224E+00
DAV:   5    -0.103591760965E+04    0.89200E-02   -0.15229E-01  3520   0.138E+00    0.193E+00
DAV:   6    -0.103592054963E+04   -0.29400E-02   -0.48449E-02  4280   0.530E-01    0.177E+00
DAV:   7    -0.103592044859E+04    0.10104E-03   -0.44276E-03  4360   0.199E-01    0.102E+00
DAV:   8    -0.103592103161E+04   -0.58302E-03   -0.64754E-03  4520   0.270E-01    0.484E-01
DAV:   9    -0.103592039765E+04    0.63396E-03   -0.20782E-03  4056   0.197E-01    0.405E-01
DAV:  10    -0.103592030014E+04    0.97512E-04   -0.21954E-03  4408   0.118E-01    0.230E-01
DAV:  11    -0.103592029973E+04    0.40194E-06   -0.19329E-04  3720   0.524E-02    0.181E-01
DAV:  12    -0.103592027795E+04    0.21779E-04   -0.10753E-04  3440   0.242E-02    0.771E-02
DAV:  13    -0.103592026604E+04    0.11919E-04   -0.23951E-05  2232   0.217E-02
   1 F= -.10359203E+04 E0= -.10359203E+04  d E =-.426511E-08

S21, as DFT relaxed it:
P1; a 7.824, b 11.274, c 15.393, α 91.7, β 95.9, γ 107.8
Ta 0.399 0.440 0.789
Ta 0.159 0.513 0.907
Ta 0.058 0.416 0.652
Ta 0.843 0.342 0.795
Ta 0.759 0.520 0.906
Ta 0.652 0.423 0.650
Al 0.531 0.784 0.734
Al 0.245 0.256 0.365
Al 0.428 0.811 0.166
Al 0.898 0.062 0.154
Al 0.329 0.911 0.335
Al 0.051 0.791 0.729
Al 0.744 0.272 0.359
Al 0.047 0.865 0.162
Al 0.375 0.054 0.152
Al 0.853 0.933 0.329
Te 0.222 0.588 0.098
Te 0.057 0.369 0.465
Te 0.839 0.106 0.841
Te 0.351 0.931 0.690
Te 0.525 0.683 0.888
Te 0.278 0.252 0.643
Te 0.159 0.022 0.433
Te 0.581 0.976 0.055
Te 0.417 0.580 0.631
Te 0.886 0.336 0.978
Te 0.304 0.684 0.379
Te 0.987 0.283 0.238
Te 0.887 0.626 0.110
Te 0.563 0.395 0.451
Te 0.352 0.199 0.825
Te 0.839 0.928 0.693
Te 0.054 0.727 0.889
Te 0.747 0.216 0.628
Te 0.654 0.039 0.410
Te 0.100 0.030 0.034
Te 0.933 0.615 0.601
Te 0.426 0.395 0.976
Te 0.601 0.707 0.289
Te 0.477 0.272 0.230
N 0.117 0.440 0.783
N 0.293 0.905 0.213
N 0.690 0.470 0.779
N 0.916 0.938 0.222
Ta has 5 to 7 Te/N at 1.99–3.05 Å; Al has 4 or 5 Te/N at 1.78–2.87 Å; Te–Te contacts of 2.78–3.05 Å.

The relaxation of S21 on the coarser k-mesh, printed by the script:
step    energy/eV  volume/Å³  force/(eV/Å)  pressure/GPa  cycles
   1  -1035.51424    1237.42        0.5955         1.066      15
   2  -1035.55865   1262.289        0.5797         0.647      20
   3  -1035.69737   1267.565        0.2229         0.108      14
   4  -1035.71485   1268.166        0.0653         0.021      12
   5  -1035.72063   1272.019        0.0517        -0.047      16
   6  -1035.72601   1273.312        0.0527         0.003      13
   7   -1035.7287   1277.349        0.0348         0.009      13
   8  -1035.92636   1277.349        0.2167        -0.034      12
   9  -1035.89229   1251.935         0.228         0.347      13
  10  -1035.95021   1275.583        0.0837         0.034      15
  11  -1035.96842   1277.437        0.1699         0.046      14
  12  -1035.96974   1279.649        0.3794         0.089      16
  13  -1035.68726   1279.649        0.4203          0.13      15
  14   -1035.6657   1305.362        0.4032        -0.201      20
  15  -1035.72286    1283.17        0.2042         0.003      12
  16  -1035.72742   1285.891        0.1624        -0.047      14
  17  -1035.72653   1280.867        0.1186         0.047      12
  18  -1035.73243   1284.178        0.0596             0      15
  19   -1035.7339   1283.592        0.0187         0.001      15
  20  -1035.98559   1283.592        0.1472        -0.036      12
  21  -1035.95252   1258.047        0.1804         0.348      12
  22  -1035.98837   1284.822         0.174        -0.052      19
  23  -1035.99761   1279.818        0.0832         0.074      12
  24  -1036.00145   1282.972         0.055        -0.002      13
  25  -1036.00238   1282.959        0.0194        -0.005      15

VASP's OSZICAR for S21, on the final 3×2×2 k-mesh:
       N       E                     dE             d eps       ncg     rms          rms(c)
DAV:   1    -0.103605512987E+04   -0.10361E+04   -0.11227E+01  3480   0.101E+01    0.830E+01
DAV:   2    -0.103600341622E+04    0.51714E-01   -0.68512E-01  4905   0.290E+00    0.533E+01
DAV:   3    -0.103601923754E+04   -0.15821E-01   -0.27738E-01  3945   0.150E+00    0.153E+00
DAV:   4    -0.103600516055E+04    0.14077E-01   -0.89348E-02  4155   0.939E-01    0.998E-01
DAV:   5    -0.103600250118E+04    0.26594E-02   -0.18379E-02  3750   0.397E-01    0.777E-01
DAV:   6    -0.103600237836E+04    0.12282E-03   -0.45935E-03  3915   0.190E-01    0.468E-01
DAV:   7    -0.103600244959E+04   -0.71238E-04   -0.18816E-03  4200   0.126E-01    0.150E-01
DAV:   8    -0.103600241361E+04    0.35982E-04   -0.45602E-04  4125   0.777E-02    0.807E-02
DAV:   9    -0.103600243153E+04   -0.17919E-04   -0.17099E-04  4305   0.354E-02    0.658E-02
DAV:  10    -0.103600243395E+04   -0.24230E-05   -0.14945E-05  2235   0.143E-02
   1 F= -.10360024E+04 E0= -.10360024E+04  d E =-.134888E-03

S644, as DFT relaxed it:
P1; a 3.856, b 13.099, c 13.271, α 87.2, β 90.0, γ 81.5
Ta 0.524 0.842 0.607
Ta 0.980 0.929 0.446
Ta 0.114 0.661 0.603
Al 0.613 0.666 0.315
Al 0.757 0.376 0.797
Al 0.390 0.111 0.150
Al 0.373 0.141 0.938
Al 0.271 0.348 0.063
Te 0.885 0.120 0.285
Te 0.232 0.426 0.676
Te 0.990 0.908 0.749
Te 0.142 0.609 0.193
Te 0.513 0.864 0.302
Te 0.608 0.674 0.752
Te 0.715 0.461 0.974
Te 0.466 0.955 0.024
Te 0.665 0.559 0.481
Te 0.420 0.050 0.532
Te 0.243 0.399 0.254
Te 0.858 0.172 0.803
N 0.046 0.797 0.528
N 0.339 0.212 0.051
Ta has 5 or 6 Te/N at 1.97–2.89 Å; Al has 4 Te/N at 1.77–2.69 Å; Te–Te contacts of 2.80 Å.

The relaxation of S644 on the coarser k-mesh, printed by the script:
step   energy/eV  volume/Å³  force/(eV/Å)  pressure/GPa  cycles
   1  -517.27533    640.632        0.4151         1.022      24
   2  -517.29483    653.506        0.4293         0.678      16
   3   -517.2848    669.951        0.5892        -0.284      17
   4  -517.34326    660.656        0.1479        -0.115      12
   5  -517.34589    660.316        0.0434        -0.007      13
   6  -517.34736    659.817        0.0188         0.013      13
   7  -517.31158    659.817        0.2565         0.048      26
   8  -517.29708    673.075        0.2743        -0.206      17
   9  -517.32015    663.223        0.0672        -0.046      16
  10  -517.31794    660.642        0.1119         0.042      13
  11  -517.32107    662.231        0.0166         0.003      13

VASP's OSZICAR for S644, on the final 9×3×3 k-mesh:
       N       E                     dE             d eps       ncg     rms          rms(c)
DAV:   1     0.715546639260E+03    0.71555E+03   -0.62195E+04 16856   0.136E+03
DAV:   2    -0.403447693709E+03   -0.11190E+04   -0.10655E+04 22512   0.341E+02
DAV:   3    -0.549837429766E+03   -0.14639E+03   -0.14449E+03 20800   0.144E+02
DAV:   4    -0.556478826897E+03   -0.66414E+01   -0.65912E+01 24440   0.406E+01
DAV:   5    -0.556655691008E+03   -0.17686E+00   -0.17625E+00 24448   0.581E+00
DAV:   6    -0.556661714480E+03   -0.60235E-02   -0.60127E-02 24728   0.123E+00    0.510E+01
DAV:   7    -0.517995513629E+03    0.38666E+02   -0.13674E+01 23456   0.155E+01    0.436E+01
DAV:   8    -0.517220583061E+03    0.77493E+00   -0.26153E+01 24408   0.184E+01    0.304E+01
DAV:   9    -0.517313939250E+03   -0.93356E-01   -0.46061E+00 21480   0.778E+00    0.911E+00
DAV:  10    -0.517383096538E+03   -0.69157E-01   -0.12816E+00 23712   0.458E+00    0.756E+00
DAV:  11    -0.517309442299E+03    0.73654E-01   -0.28004E-01 21040   0.161E+00    0.423E+00
DAV:  12    -0.517318010150E+03   -0.85679E-02   -0.93509E-02 22480   0.972E-01    0.286E+00
DAV:  13    -0.517323604455E+03   -0.55943E-02   -0.24030E-02 22576   0.468E-01    0.206E+00
DAV:  14    -0.517331261470E+03   -0.76570E-02   -0.13585E-02 20064   0.535E-01    0.862E-01
DAV:  15    -0.517333456635E+03   -0.21952E-02   -0.92776E-03 19312   0.337E-01    0.317E-01
DAV:  16    -0.517333477613E+03   -0.20979E-04   -0.18637E-03 20056   0.134E-01    0.308E-01
DAV:  17    -0.517333940389E+03   -0.46278E-03   -0.11623E-03 21376   0.107E-01    0.201E-01
DAV:  18    -0.517334304489E+03   -0.36410E-03   -0.12603E-03 18600   0.775E-02    0.112E-01
DAV:  19    -0.517334547644E+03   -0.24316E-03   -0.71559E-04 19832   0.601E-02    0.679E-02
DAV:  20    -0.517334684600E+03   -0.13696E-03   -0.36370E-04 19968   0.402E-02    0.484E-02
DAV:  21    -0.517334785250E+03   -0.10065E-03   -0.48878E-04 18320   0.392E-02    0.376E-02
DAV:  22    -0.517334797343E+03   -0.12093E-04   -0.25864E-04 19288   0.330E-02    0.202E-02
DAV:  23    -0.517334812431E+03   -0.15088E-04   -0.43349E-05 14896   0.187E-02    0.208E-02
DAV:  24    -0.517334813228E+03   -0.79698E-06   -0.30881E-06 10288   0.852E-03
   1 F= -.51733481E+03 E0= -.51732102E+03  d E =-.275963E-01  mag=     1.2786

S689, as DFT relaxed it:
Cm; a 13.243, b 3.535, c 24.848, α 90.0, β 102.4, γ 90.0
Ta 2a 0.810 0.000 0.132
Ta 2a 0.605 0.000 0.160
Ta 2a 0.269 0.000 0.851
Al 2a 0.796 0.500 0.412
Al 2a 0.103 0.500 0.590
Al 2a 0.062 0.000 0.865
Al 2a 0.778 0.000 0.513
Al 2a 0.120 0.000 0.489
Te 2a 0.954 0.000 0.406
Te 2a 0.943 0.000 0.596
Te 2a 0.656 0.500 0.075
Te 2a 0.256 0.500 0.936
Te 2a 0.762 0.500 0.216
Te 2a 0.123 0.500 0.787
Te 2a 0.917 0.500 0.077
Te 2a 0.981 0.500 0.927
Te 2a 0.999 0.000 0.216
Te 2a 0.374 0.500 0.792
Te 2a 0.674 0.000 0.345
Te 2a 0.223 0.000 0.656
N 2a 0.761 0.500 0.480
N 2a 0.137 0.500 0.521
Ta has 7 Te at 2.78–3.02 Å; Al has 4 or 5 Te/N at 1.85–2.87 Å.

The relaxation of S689 on the coarser k-mesh, printed by the script:
step   energy/eV  volume/Å³  force/(eV/Å)  pressure/GPa  cycles
   1   -516.7774    551.635        0.2528         1.258      26
   2  -516.80545    561.801        0.2539         0.798      21
   3  -516.84994    568.224        0.0885        -0.089      17
   4  -516.85673    568.023        0.0362        -0.064      15
   5  -516.85825    567.328        0.0432         0.018      15
   6  -516.85967    567.486        0.0112         0.007      16
   7   -516.9333    567.486        0.1353         0.089      37
   8   -516.9152    578.871        0.1296         -0.46      26
   9  -516.85962    567.486        0.0219         0.019      30
  10  -516.84157    578.873        0.0408        -0.429      21
  11  -516.86038    567.276        0.0077         0.003      16
  12  -516.93169    567.276        0.1322        -0.028      65
  13  -516.91471    578.659        0.1363        -0.465      19
  14  -516.94155    568.436        0.0486        -0.032      16
  15  -516.94247    568.051        0.0149         0.018      15

VASP's OSZICAR for S689, on the final 10×5×2 k-mesh:
DAV:   7    -0.561141644470E+03    0.18488E+03   -0.21402E+03 18015   0.535E+01    0.155E+02
DAV:   8    -0.540518973983E+03    0.20623E+02   -0.64117E+02 14475   0.450E+01    0.718E+01
DAV:   9    -0.587497135538E+03   -0.46978E+02   -0.52847E+02 15375   0.372E+01    0.830E+01
DAV:  10    -0.543788941419E+03    0.43708E+02   -0.17586E+02 13335   0.196E+01    0.688E+01
DAV:  11    -0.536208367390E+03    0.75806E+01   -0.21321E+01 15315   0.819E+00    0.660E+01
DAV:  12    -0.538562154804E+03   -0.23538E+01   -0.22752E+00 13335   0.276E+00    0.675E+01
DAV:  13    -0.539246308565E+03   -0.68415E+00   -0.20938E-01 15855   0.105E+00    0.700E+01
DAV:  14    -0.528375299811E+03    0.10871E+02   -0.20889E+01 15420   0.694E+00    0.483E+01
DAV:  15    -0.519676028037E+03    0.86993E+01   -0.70289E+01 16290   0.119E+01    0.469E+01
DAV:  16    -0.520781207264E+03   -0.11052E+01   -0.12034E+01 14025   0.671E+00    0.562E+01
DAV:  17    -0.519917824386E+03    0.86338E+00   -0.17607E+00 13995   0.316E+00    0.569E+01
DAV:  18    -0.519088740172E+03    0.82908E+00   -0.51277E-01 14235   0.149E+00    0.566E+01
DAV:  19    -0.518495470388E+03    0.59327E+00   -0.29986E-01 14325   0.209E+00    0.613E+01
DAV:  20    -0.518265197235E+03    0.23027E+00   -0.52116E+00 14025   0.685E+00    0.886E+01
DAV:  21    -0.518453262644E+03   -0.18807E+00   -0.13239E+00 13425   0.251E+00    0.917E+01
DAV:  22    -0.518387019444E+03    0.66243E-01   -0.11246E-01 15225   0.106E+00    0.986E+01
DAV:  23    -0.519063175085E+03   -0.67616E+00   -0.62316E-01 13740   0.155E+00    0.120E+02
DAV:  24    -0.519719476131E+03   -0.65630E+00   -0.31298E-01 13620   0.137E+00    0.139E+02
DAV:  25    -0.519450675903E+03    0.26880E+00   -0.75661E-02 12870   0.673E-01    0.136E+02
DAV:  26    -0.518600458785E+03    0.85022E+00   -0.56190E-01 13575   0.160E+00    0.123E+02
DAV:  27    -0.517873142710E+03    0.72732E+00   -0.65136E-01 13410   0.224E+00    0.944E+01
DAV:  28    -0.517103362293E+03    0.76978E+00   -0.35124E+00 13350   0.456E+00    0.393E+01
DAV:  29    -0.517270708841E+03   -0.16735E+00   -0.12669E+00 14325   0.250E+00    0.287E+01
DAV:  30    -0.517256331449E+03    0.14377E-01   -0.23131E-01 12660   0.111E+00    0.259E+01
DAV:  31    -0.517226568610E+03    0.29763E-01   -0.16914E-02 14640   0.434E-01    0.258E+01
DAV:  32    -0.517285050421E+03   -0.58482E-01   -0.10759E-01 13650   0.968E-01    0.104E+01
DAV:  33    -0.517431091303E+03   -0.14604E+00   -0.20780E-01 13455   0.135E+00    0.139E+01
DAV:  34    -0.517296437569E+03    0.13465E+00   -0.72467E-02 12690   0.872E-01    0.656E+00
DAV:  35    -0.517288929470E+03    0.75081E-02   -0.15240E-01 13995   0.769E-01    0.943E+00
DAV:  36    -0.517185728392E+03    0.10320E+00   -0.11308E-01 13260   0.671E-01    0.608E+00
DAV:  37    -0.517125950444E+03    0.59778E-01   -0.42553E-02 13680   0.480E-01    0.351E+00
DAV:  38    -0.517125276216E+03    0.67423E-03   -0.65945E-03 13395   0.194E-01    0.325E+00
DAV:  39    -0.517122156545E+03    0.31197E-02   -0.35894E-04 15900   0.638E-02    0.300E+00
DAV:  40    -0.517095322332E+03    0.26834E-01   -0.10164E-02 14700   0.251E-01    0.233E+00
DAV:  41    -0.517077175174E+03    0.18147E-01   -0.15753E-02 14745   0.330E-01    0.273E+00
DAV:  42    -0.517056220022E+03    0.20955E-01   -0.54423E-03 13665   0.243E-01    0.248E+00
DAV:  43    -0.517053872922E+03    0.23471E-02   -0.21560E-03 13755   0.114E-01    0.267E+00
DAV:  44    -0.517053248319E+03    0.62460E-03   -0.23576E-04 14370   0.402E-02    0.266E+00
DAV:  45    -0.517047045643E+03    0.62027E-02   -0.34372E-04 13725   0.702E-02    0.267E+00
DAV:  46    -0.517036496628E+03    0.10549E-01   -0.25034E-03 13560   0.167E-01    0.344E+00
DAV:  47    -0.516985847386E+03    0.50649E-01   -0.87989E-02 13500   0.107E+00    0.189E+00
DAV:  48    -0.516980032863E+03    0.58145E-02   -0.35602E-02 13770   0.451E-01    0.147E+00
DAV:  49    -0.516971644330E+03    0.83885E-02   -0.10140E-02 15195   0.388E-01    0.138E+00
DAV:  50    -0.516967028481E+03    0.46158E-02   -0.71939E-03 14100   0.256E-01    0.123E+00
DAV:  51    -0.516964223536E+03    0.28049E-02   -0.37244E-03 14955   0.192E-01    0.104E+00
DAV:  52    -0.516964439561E+03   -0.21602E-03   -0.36685E-03 13500   0.166E-01    0.975E-01
DAV:  53    -0.516964230758E+03    0.20880E-03   -0.15873E-03 14400   0.139E-01    0.810E-01
DAV:  54    -0.516963891330E+03    0.33943E-03   -0.27397E-03 17220   0.183E-01    0.509E-01
DAV:  55    -0.516963430979E+03    0.46035E-03   -0.10621E-03 13530   0.894E-02    0.377E-01
DAV:  56    -0.516963076162E+03    0.35482E-03   -0.13812E-03 14670   0.973E-02    0.403E-01
DAV:  57    -0.516961660547E+03    0.14156E-02   -0.25748E-03 13005   0.154E-01    0.476E-01
DAV:  58    -0.516961357516E+03    0.30303E-03   -0.18831E-03 14295   0.123E-01    0.571E-01
DAV:  59    -0.516961319548E+03    0.37968E-04   -0.44536E-04 12420   0.477E-02    0.509E-01
DAV:  60    -0.516961286273E+03    0.33275E-04   -0.44291E-05 13905   0.237E-02    0.464E-01
DAV:  61    -0.516961045108E+03    0.24116E-03   -0.31125E-04 14745   0.571E-02    0.279E-01
DAV:  62    -0.516960977264E+03    0.67844E-04   -0.29536E-04 15030   0.518E-02    0.205E-01
DAV:  63    -0.516960938837E+03    0.38427E-04   -0.17283E-04 15300   0.388E-02    0.151E-01
DAV:  64    -0.516960918011E+03    0.20826E-04   -0.75557E-05 15165   0.243E-02    0.960E-02
DAV:  65    -0.516960915446E+03    0.25647E-05   -0.34056E-05 12195   0.151E-02
   1 F= -.51696092E+03 E0= -.51694250E+03  d E =-.368266E-01
